# Thermodynamic integration for S1: Se4Si3Cl4

Its self-consistent runs, the preliminary ones and those for corrections included. Energies and band edges depend on the cutoff and k-points, and different programs and functionals share no zero
| Program | Functional | Cutoff (eV) | Cell | Å³/atom | k-points | Energy (eV) | Pressure (GPa) | Largest force (eV/Å) |
| --- | --- | --- | --- | --- | --- | --- | --- | --- |
| VASP | r2scan+rvv10 | 600 | Si6Se8Cl8 | 27.720 | 10 | −232.17356 | 0.022 | 0.0454 |
| VASP | r2scan+rvv10 | 600 | Si12Se16Cl16 | 27.801 | 3 | −462.84937 | −0.040 | 1.9863 |
| VASP | r2scan+rvv10 | 600 | Si12Se16Cl16 | 28.859 | 3 | −462.89419 | −0.212 | 1.7313 |
| VASP | r2scan+rvv10 | 600 | Si12Se16Cl16 | 28.899 | 3 | −461.44117 | −0.385 | 2.2206 |
| VASP | r2scan+rvv10 | 600 | Si12Se16Cl16 | 27.982 | 3 | −463.97044 | 0.308 | 0.8449 |
| VASP | r2scan+rvv10 | 600 | Si12Se16Cl16 | 29.866 | 3 | −462.14864 | 0.044 | 2.4556 |
| VASP | r2scan+rvv10 | 600 | Si12Se16Cl16 | 29.553 | 3 | −462.51086 | −0.107 | 1.6193 |
| VASP | r2scan+rvv10 | 600 | Si12Se16Cl16 | 28.909 | 3 | −462.70472 | −0.092 | 2.1314 |
| VASP | r2scan+rvv10 | 600 | Si12Se16Cl16 | 28.518 | 3 | −463.21674 | −0.537 | 1.2827 |
| VASP | r2scan+rvv10 | 600 | Si12Se16Cl16 | 30.461 | 3 | −461.56330 | −0.585 | 2.2665 |
| VASP | r2scan+rvv10 | 600 | Si12Se16Cl16 | 28.079 | 3 | −463.57986 | −0.231 | 1.4812 |
| VASP | r2scan+rvv10 | 600 | Si12Se16Cl16 | 28.287 | 3 | −463.90117 | −0.501 | 0.7618 |
| VASP | r2scan+rvv10 | 600 | Si12Se16Cl16 | 27.750 | 3 | −463.70390 | 0.145 | 1.2559 |
| VASP | r2scan+rvv10 | 600 | Si12Se16Cl16 | 29.648 | 3 | −462.01140 | −1.014 | 1.9469 |
